# Phonons of SrF2 in DFT: Na4SrTe2F2

Calculated with VASP (r²SCAN+rVV10) and phonopy.

## The displacements

| Run | Atom | Displacement (Å) | Energy above the undisplaced cell (meV) | Restoring force over displacement (eV/Å²) | Electronic steps |
| --- | --- | --- | --- | --- | --- |
| 1 | F 1 | 0.0107 0.0053 0.0160 | 1.02 | 4.896 | 8 |
| 2 | Sr 41 | 0.0107 0.0053 0.0160 | 1.77 | 8.599 | 8 |
| 3 | F 1 | −0.0107 −0.0053 −0.0160 | 1.00 | 4.737 | 8 |
| 4 | Sr 41 | −0.0107 −0.0053 −0.0160 | 1.77 | 8.594 | 8 |

## The run that the report quotes

```
DAV:   2    -0.760212602928E+03    0.15348E+00   -0.77244E-01   936   0.381E+00    0.184E+01
DAV:   3    -0.760212465373E+03    0.13756E-03   -0.88377E-02   856   0.786E-01    0.177E+00
DAV:   4    -0.760212004619E+03    0.46075E-03   -0.21222E-02   904   0.673E-01    0.908E-01
DAV:   5    -0.760212099041E+03   -0.94421E-04   -0.24017E-03   880   0.179E-01    0.407E-01
DAV:   6    -0.760212035119E+03    0.63922E-04   -0.34360E-04   880   0.749E-02    0.969E-02
DAV:   7    -0.760212033837E+03    0.12816E-05   -0.21639E-05   784   0.157E-02    0.218E-02
DAV:   8    -0.760212032465E+03    0.13726E-05   -0.48074E-06   504   0.136E-02
   1 F= -.76021203E+03 E0= -.76021203E+03  d E =-.190439E-14
```

```
  FREE ENERGIE OF THE ION-ELECTRON SYSTEM (eV)
  ---------------------------------------------------
  free  energy   TOTEN  =      -760.21203246 eV

  energy  without entropy=     -760.21203246  energy(sigma->0) =     -760.21203246
 POSITION                                       TOTAL-FORCE (eV/Angst)
 -----------------------------------------------------------------------------------
     -4.32388      4.32388     10.08905         0.014130      0.010755      0.017555
      1.44129      4.32388      4.32388         0.004428      0.006703      0.013538
      1.44129      7.20646      7.20646         0.001690     -0.001953     -0.002033
     -4.32388      7.20646      1.44129         0.000191     -0.001549      0.003806
     -4.32388     10.08905      4.32388         0.001762      0.000431     -0.001713
      1.44129      4.32388     10.08905         0.000383      0.000222      0.000838
     -1.44129      4.32388     12.97163         0.013079     -0.002482      0.017035
     -1.44129      7.20646     15.85422        -0.002825     -0.002728     -0.008780
     -1.44129      4.32388      1.44129        -0.004396      0.001996      0.000919
     -1.44129      7.20646      4.32388        -0.000698      0.001625     -0.000797
     -1.44129     10.08905      7.20646        -0.000634     -0.000342     -0.002164
     -1.44129      1.44129      4.32388        -0.001611      0.000555      0.002218
     -4.32388     12.97163     12.97163        -0.003053     -0.000598     -0.003978
     -7.20646     10.08905      7.20646         0.001961     -0.002074      0.001049
     -4.32388     10.08905     10.08905        -0.000366      0.003745      0.001269
     -1.44129      7.20646     10.08905         0.007385      0.003418      0.011052
     -7.20646      7.20646      4.32388        -0.000621     -0.005729     -0.000159
     -4.32388      4.32388      4.32388        -0.006393     -0.001085     -0.000608
     -4.32388      7.20646      7.20646        -0.000384      0.001605     -0.005335
     -1.44129      4.32388      7.20646         0.002622     -0.000137     -0.003486
     -1.44129      7.20646     12.97163         0.016814      0.013391      0.020226
     -7.20646      7.20646      7.20646        -0.003046     -0.000768     -0.003974
     -7.20646     10.08905     10.08905        -0.000436      0.003673      0.001290
     -1.44129     10.08905      4.32388        -0.000391      0.001622     -0.005334
     -1.44129      1.44129      1.44129        -0.006324     -0.001120     -0.000641
     -1.44129      4.32388      4.32388         0.000265      0.000142      0.000883
     -4.32388      4.32388      7.20646        -0.002899     -0.002786     -0.008730
     -4.32388      7.20646     10.08905         0.011905     -0.001456      0.015897
     -4.32388     10.08905     12.97163         0.001958     -0.002123      0.001104
     -4.32388      7.20646     -1.44129        -0.000669     -0.005704     -0.000146
      1.44129      1.44129      4.32388         0.007464      0.003422      0.010877
      1.44129      4.32388      7.20646         0.002671     -0.000229     -0.003460
     -1.44129      4.32388     10.08905         0.004568      0.006456      0.013374
      1.44129      4.32388     12.97163        -0.004472      0.001999      0.000930
     -7.20646     10.08905      4.32388         0.001639     -0.002019     -0.001991
     -4.32388      7.20646      4.32388        -0.000653     -0.000445     -0.002087
     -4.32388     10.08905      7.20646        -0.000667      0.001521     -0.000823
     -1.44129      7.20646      7.20646         0.001707      0.000359     -0.001726
     -1.44129     10.08905     10.08905         0.000185     -0.001573      0.003812
      1.44129      7.20646     10.08905        -0.001631      0.000479      0.002263
     -2.87189      5.77052     11.54638        -0.091927     -0.045961     -0.137898
     -2.88258      8.64776     14.41293        -0.006016      0.016537      0.015009
     -2.88259      5.76517     -0.00000         0.000918      0.001227     -0.001345
     -2.88258      8.64775      2.88259        -0.005899     -0.010043      0.004260
      2.88259      2.88259      8.64776         0.000908      0.000420      0.006387
     -2.88259      2.88259      2.88258         0.006586     -0.001093     -0.003568
      0.00000      5.76517     14.41292         0.020928     -0.001859      0.020672
     -5.76517      5.76517      8.64776         0.020571     -0.001703      0.020397
      0.00000      5.76517      2.88258         0.002050     -0.007207     -0.009805
     -0.00000      8.64776      5.76517         0.000526      0.001325      0.004082
     -5.76517      8.64776      0.00000         0.010323      0.011975     -0.010629
      0.00000      2.88259      5.76517        -0.008261     -0.002516      0.001274
     -2.88258      2.88259      8.64776        -0.005802      0.016400      0.014890
     -5.76517     11.53034      8.64776         0.001934     -0.007143     -0.009862
     -2.88258     11.53034     11.53034         0.000897      0.001198     -0.001347
     -5.76517      5.76517      2.88258         0.010406      0.012021     -0.010792
     -5.76517      8.64776      5.76517         0.000486      0.001343      0.004087
     -2.88258      5.76517      5.76517         0.000946      0.000470      0.006364
     -2.88258      8.64776      8.64775        -0.005828     -0.010058      0.004435
      0.00000      5.76517      8.64776        -0.008382     -0.002556      0.001418
 -----------------------------------------------------------------------------------
    total drift:                               -0.000089      0.000011     -0.000076
```

## Frequencies at the wave vectors that the supercell holds, in THz

(0.100, −0.050, −0.350): 2.79 3.10 5.25 6.75 7.52 7.61 8.04 8.81 10.37

(−0.200, 0.100, −0.300): 2.97 3.08 5.08 6.39 6.80 6.81 8.62 8.93 11.06

(−0.200, −0.400, 0.200): 3.75 4.43 5.58 5.78 6.02 7.31 8.02 9.19 10.40

(−0.000, 0.500, 0.500): 3.90 3.90 5.05 5.98 5.98 6.38 8.82 8.82 10.81

(0.500, −0.250, 0.250): 4.10 5.21 5.21 5.35 5.71 7.64 7.64 9.30 10.33

Further known sources of error: the electrons' incomplete convergence; the phonons' missing dipole–dipole term.
